# Phonons of S4 in DFT: ZrBClO3

Calculated with VASP (r²SCAN+rVV10) and phonopy.

## The displacements

| Run | Atom | Displacement (Å) | Energy above the undisplaced cell (meV) | Restoring force over displacement (eV/Å²) | Electronic steps |
| --- | --- | --- | --- | --- | --- |
| 1 | B 1 | 0.0200 0.0000 0.0000 | 7.70 | 37.992 | 10 |
| 2 | B 1 | 0.0049 0.0170 0.0093 | 8.93 | 45.111 | 10 |
| 3 | B 1 | 0.0049 −0.0170 0.0093 | 5.63 | 28.010 | 10 |
| 4 | O 17 | 0.0200 0.0000 0.0000 | 4.88 | 24.193 | 10 |
| 5 | O 17 | 0.0049 0.0170 0.0093 | 5.16 | 25.536 | 10 |
| 6 | O 17 | 0.0049 −0.0170 0.0093 | 2.16 | 11.320 | 10 |
| 7 | O 33 | 0.0200 0.0000 0.0000 | 5.55 | 28.756 | 10 |
| 8 | O 33 | 0.0049 0.0170 0.0093 | 3.26 | 15.716 | 10 |
| 9 | O 33 | 0.0049 −0.0170 0.0093 | 4.51 | 22.631 | 10 |
| 10 | O 49 | 0.0200 0.0000 0.0000 | 2.39 | 13.264 | 10 |
| 11 | O 49 | 0.0049 0.0170 0.0093 | 3.74 | 18.280 | 10 |
| 12 | O 49 | 0.0049 −0.0170 0.0093 | 7.53 | 39.413 | 10 |
| 13 | Cl 65 | 0.0200 0.0000 0.0000 | 1.13 | 9.319 | 10 |
| 14 | Cl 65 | 0.0049 0.0170 0.0093 | 1.31 | 7.935 | 10 |
| 15 | Cl 65 | 0.0049 −0.0170 0.0093 | 1.13 | 7.248 | 10 |
| 16 | Zr 81 | 0.0200 0.0000 0.0000 | 3.96 | 20.119 | 10 |
| 17 | Zr 81 | 0.0049 0.0170 0.0093 | 3.50 | 18.322 | 10 |
| 18 | Zr 81 | 0.0049 −0.0170 0.0093 | 3.85 | 20.099 | 10 |
| 19 | B 1 | −0.0200 0.0000 −0.0000 | 7.34 | 37.055 | 10 |
| 20 | B 1 | −0.0049 −0.0170 −0.0093 | 8.73 | 43.062 | 10 |
| 21 | B 1 | −0.0049 0.0170 −0.0093 | 5.32 | 26.577 | 10 |
| 22 | O 17 | −0.0200 0.0000 −0.0000 | 4.66 | 23.402 | 10 |
| 23 | O 17 | −0.0049 −0.0170 −0.0093 | 4.86 | 24.386 | 10 |
| 24 | O 17 | −0.0049 0.0170 −0.0093 | 2.46 | 11.639 | 10 |
| 25 | O 33 | −0.0200 0.0000 −0.0000 | 6.29 | 30.299 | 10 |
| 26 | O 33 | −0.0049 −0.0170 −0.0093 | 2.98 | 15.339 | 10 |
| 27 | O 33 | −0.0049 0.0170 −0.0093 | 4.80 | 23.795 | 10 |
| 28 | O 49 | −0.0200 0.0000 −0.0000 | 2.98 | 13.444 | 10 |
| 29 | O 49 | −0.0049 −0.0170 −0.0093 | 3.64 | 18.476 | 10 |
| 30 | O 49 | −0.0049 0.0170 −0.0093 | 7.71 | 36.684 | 10 |
| 31 | Cl 65 | −0.0200 0.0000 −0.0000 | 2.59 | 9.162 | 10 |
| 32 | Cl 65 | −0.0049 −0.0170 −0.0093 | 1.86 | 7.733 | 10 |
| 33 | Cl 65 | −0.0049 0.0170 −0.0093 | 1.79 | 7.158 | 10 |
| 34 | Zr 81 | −0.0200 0.0000 −0.0000 | 4.17 | 20.282 | 10 |
| 35 | Zr 81 | −0.0049 −0.0170 −0.0093 | 3.93 | 18.624 | 10 |
| 36 | Zr 81 | −0.0049 0.0170 −0.0093 | 4.22 | 20.004 | 10 |

## The run that the report quotes

```
DAV:   4    -0.115502274191E+04   -0.82916E-02   -0.17697E-01  1208   0.174E+00    0.699E-01
DAV:   5    -0.115501024868E+04    0.12493E-01   -0.39689E-02  1224   0.806E-01    0.242E-01
DAV:   6    -0.115501054741E+04   -0.29873E-03   -0.53482E-03  1224   0.187E-01    0.103E-01
DAV:   7    -0.115501052841E+04    0.19003E-04   -0.76142E-04  1248   0.740E-02    0.524E-02
DAV:   8    -0.115501047758E+04    0.50833E-04   -0.14766E-04  1184   0.551E-02    0.157E-02
DAV:   9    -0.115501047717E+04    0.41125E-06   -0.31727E-05  1096   0.133E-02    0.624E-03
DAV:  10    -0.115501047721E+04   -0.45293E-07   -0.14341E-06   632   0.543E-03
   1 F= -.11550105E+04 E0= -.11550105E+04  d E =-.404852E-13
```

```
  FREE ENERGIE OF THE ION-ELECTRON SYSTEM (eV)
  ---------------------------------------------------
  free  energy   TOTEN  =     -1155.01047721 eV

  energy  without entropy=    -1155.01047721  energy(sigma->0) =    -1155.01047721
 POSITION                                       TOTAL-FORCE (eV/Angst)
 -----------------------------------------------------------------------------------
     10.80173     -1.68641      8.61418        -0.765346      0.104922     -0.261137
      5.20106     -1.68641      8.61051         0.006177      0.001773      0.006160
      8.01347     -1.68641      3.40343        -0.000701      0.005171      0.009549
      2.43280     -1.68641      3.39978        -0.007263      0.002521     -0.001138
     10.09060      3.07622      4.42181         0.002918     -0.004299      0.002179
      4.50993      3.07622      4.41816         0.007504      0.006822     -0.004654
     10.09060     -6.44904      4.42181         0.002876      0.006574      0.000080
      4.50993     -6.44904      4.41816         0.007527      0.000650     -0.002521
     11.49681      1.68641      1.81827         0.006787     -0.005618     -0.001789
      5.91614      1.68641      1.81462         0.005890     -0.000021      0.000540
     14.26507      1.68641      7.02901         0.007224     -0.000352     -0.004442
      8.68440      1.68641      7.02535         0.004785     -0.009967     -0.002599
     12.18794     -3.07622      6.01063        -0.019215     -0.003875     -0.012488
      6.60727     -3.07622      6.00697         0.005299      0.001267      0.006356
     12.18794      6.44904      6.01063         0.005302     -0.006951      0.011862
      6.60727      6.44904      6.00697        -0.019048      0.001168     -0.012838
      9.81437     -2.08414      7.72270         0.251111      0.067024      0.143438
      4.23369     -2.08414      7.71905        -0.013238     -0.010490      0.004398
      7.04611     -2.08414      2.51196        -0.005998     -0.004193     -0.003854
      1.46543     -2.08414      2.50831        -0.003282     -0.006014      0.006102
     11.05797     -6.84677      5.31328         0.005768     -0.009018     -0.005293
      5.47729     -6.84677      5.30963         0.002033     -0.002791     -0.003244
     11.05797      2.67850      5.31328         0.003537     -0.005366     -0.005032
      5.47729      2.67850      5.30963         0.002618     -0.006267     -0.002942
     12.46418      2.08414      2.70974         0.002734      0.007139     -0.003842
      6.88350      2.08414      2.70609         0.004562      0.005186     -0.004664
     15.23244      2.08414      7.92048         0.000338      0.003445     -0.002742
      9.65176      2.08414      7.91682         0.006250      0.008929     -0.004321
     11.22058      6.84677      5.11916        -0.019109      0.008260     -0.008609
      5.63990      6.84677      5.11550        -0.007470      0.003431      0.018401
     11.22058     -2.67850      5.11916         0.008067      0.001751      0.000958
      5.63990     -2.67850      5.11550        -0.009056      0.006399      0.000871
     11.94814     -2.38329      8.92857         0.318257     -0.161119      0.034414
      6.36746     -2.38329      8.92492         0.002808     -0.001221     -0.009005
      9.17988     -2.38329      3.71783         0.012922     -0.008663     -0.016956
      3.59920     -2.38329      3.71418         0.013698     -0.005409     -0.008349
      8.92420      2.37935      4.10741        -0.008795     -0.002423      0.008284
      3.34352      2.37935      4.10375        -0.017738     -0.007631      0.010746
      8.92420     -7.14592      4.10741        -0.012239     -0.006274      0.008591
      3.34352     -7.14592      4.10375        -0.016404     -0.005183      0.010831
     10.33041      2.38329      1.50387        -0.014544      0.006492      0.009492
      4.74973      2.38329      1.50021        -0.013487      0.003845      0.009256
     13.09867      2.38329      6.71461        -0.013543      0.004646      0.010148
      7.51799      2.38329      6.71095        -0.015931      0.008174      0.010046
     13.35435     -2.37935      6.32503         0.010474      0.005238      0.003794
      7.77367     -2.37935      6.32138         0.000546      0.001138     -0.016527
     13.35435      7.14592      6.32503         0.007063      0.004192     -0.012296
      7.77367      7.14592      6.32138         0.027069      0.008447     -0.012927
     10.19030      4.15498      3.57142         0.017481      0.003491      0.001367
      4.60962      4.15498      3.56776         0.011221     -0.019871      0.007462
     10.19030     -5.37029      3.57142         0.014352     -0.010572      0.002392
      4.60962     -5.37029      3.56776         0.013977     -0.009170      0.004244
     10.68204     -0.60765      9.46457         0.081316     -0.038637     -0.014198
      5.10137     -0.60765      9.46091        -0.019757     -0.007441     -0.004131
      7.91378     -0.60765      4.25383        -0.020135     -0.007857     -0.009971
      2.33311     -0.60765      4.25017        -0.013785     -0.009544     -0.001314
     12.08825     -4.15498      6.86102        -0.006778      0.017226      0.005854
      6.50757     -4.15498      6.85737        -0.021217      0.003407     -0.005710
     12.08825      5.37029      6.86102        -0.016571      0.011795     -0.008246
      6.50757      5.37029      6.85737        -0.011632      0.008633     -0.000701
     11.59650      0.60765      0.96788         0.011524      0.012764      0.004546
      6.01583      0.60765      0.96422         0.019061      0.005451      0.007846
     14.36476      0.60765      6.17861         0.013488      0.009082      0.005299
      8.78409      0.60765      6.17496         0.012712      0.018479      0.002716
     10.75041      0.06860      3.76832         0.040299      0.001457      0.013085
      5.16973      0.06860      3.76466         0.035960     -0.002005      0.014362
     13.51867      0.06860      8.97906         0.035339     -0.006464      0.013958
      7.93799      0.06860      8.97540         0.038166      0.000159      0.017651
     12.93435      4.83123      4.06058        -0.042473      0.002628     -0.014805
      7.35367      4.83123      4.05693        -0.031859     -0.005961     -0.013252
     12.93435     -4.69403      4.06058        -0.036852     -0.001590     -0.013366
      7.35367     -4.69403      4.05693        -0.036988     -0.001663     -0.015289
     11.52814     -0.06860      6.66412        -0.035441      0.000251     -0.007812
      5.94746     -0.06860      6.66047        -0.038694      0.000429     -0.013955
      8.75988     -0.06860      1.45339        -0.040150     -0.000683     -0.015784
      3.17920     -0.06860      1.44973        -0.036507      0.001858     -0.013501
      9.34420     -4.83123      6.37186         0.040614     -0.006709      0.010760
      3.76352     -4.83123      6.36820         0.032933      0.005431      0.018012
      9.34420      4.69403      6.37186         0.036984      0.001877      0.012941
      3.76352      4.69403      6.36820         0.036401      0.001294      0.014385
     13.68749     -3.44858      8.23536         0.069980     -0.043315     -0.006882
      8.10681     -3.44858      8.23170         0.060456      0.048793      0.013040
     10.91923     -3.44858      3.02462         0.004433      0.003035      0.023107
      5.33855     -3.44858      3.02096         0.003978     -0.000878      0.021834
     12.76552      1.31406      4.80428        -0.001539      0.000946     -0.022940
      7.18485      1.31406      4.80063        -0.002834     -0.002777     -0.015909
     12.76552     -8.21121      4.80428         0.004263      0.003117     -0.016993
      7.18485     -8.21121      4.80063        -0.006083     -0.014870     -0.024961
      8.59106      3.44858      2.19708        -0.017731     -0.003070     -0.018802
      3.01038      3.44858      2.19343         0.003388      0.001408     -0.019934
     11.35932      3.44858      7.40782        -0.006381     -0.001203     -0.014377
      5.77864      3.44858      7.40417        -0.002549     -0.000051     -0.021014
      9.51302     -1.31406      5.62816         0.008818     -0.023780      0.079348
      3.93235     -1.31406      5.62451         0.014426      0.003396      0.011809
      9.51302      8.21121      5.62816         0.006665      0.043810      0.095280
      3.93235      8.21121      5.62451         0.017981     -0.003565      0.010267
 -----------------------------------------------------------------------------------
    total drift:                                0.000036      0.000077      0.000105
```

## Frequencies at the wave vectors that the supercell holds, in THz

(0.000, 0.500, 0.500): 2.87 2.87 4.31 4.31 4.55 4.55 4.96 4.96 5.00 5.00 5.79 5.79 6.16 6.16 6.31 6.31 7.17 7.17 7.49 7.49 8.06 8.06 8.08 8.08 8.29 8.29 8.44 8.44 8.61 8.61 8.77 8.77 9.46 9.46 9.66 9.66 10.80 10.80 11.16 11.16 11.82 11.82 11.91 11.91 12.85 12.85 12.97 12.97 17.06 17.06 17.62 17.62 19.39 19.39 19.40 19.40 20.88 20.88 21.07 21.07 28.92 28.92 29.06 29.06 33.74 33.74 34.08 34.08 37.66 37.66 39.47 39.47

(0.500, 0.000, 0.000): 2.90 2.90 4.04 4.04 4.54 4.54 4.62 4.62 5.24 5.24 5.69 5.69 6.11 6.11 6.78 6.78 7.00 7.00 7.04 7.04 7.78 7.78 7.90 7.90 8.20 8.20 8.46 8.46 8.74 8.74 9.03 9.03 9.49 9.49 9.86 9.86 10.77 10.77 11.01 11.01 11.48 11.48 11.59 11.59 12.32 12.32 13.28 13.28 16.79 16.79 17.73 17.73 19.42 19.42 20.48 20.48 20.65 20.65 20.75 20.75 28.81 28.81 29.07 29.07 33.55 33.55 35.01 35.01 37.65 37.65 38.53 38.53

(0.500, 0.500, 0.500): 3.48 3.48 3.73 3.73 4.56 4.56 4.98 4.98 5.31 5.31 5.68 5.68 6.19 6.19 6.48 6.48 7.14 7.14 7.35 7.35 7.76 7.76 7.87 7.87 8.16 8.16 8.60 8.60 8.97 8.97 9.16 9.16 9.46 9.46 9.84 9.84 10.55 10.55 11.14 11.14 11.47 11.47 11.70 11.70 12.42 12.42 13.15 13.15 16.86 16.86 17.92 17.92 19.21 19.21 19.63 19.63 20.09 20.09 21.59 21.59 28.57 28.57 29.35 29.35 33.57 33.57 34.34 34.34 37.36 37.36 40.49 40.49

Further known sources of error: the phonons' missing dipole–dipole term.
